# A search for the whole electrode reaction for S18: KRbNb3TlO9

Its self-consistent runs, the preliminary ones and those for corrections included. Energies and band edges depend on the cutoff and k-points, and different programs and functionals share no zero
| Program | Functional | Cutoff (eV) | Cell | Å³/atom | k-points | Energy (eV) | Pressure (GPa) | Largest force (eV/Å) |
| --- | --- | --- | --- | --- | --- | --- | --- | --- |
| VASP | r2scan+rvv10 (spin) | 500 | K1Nb1O3 | 13.095 | 16 | −65.56003 |  | 0.2388 |
| VASP | r2scan+rvv10 | 600 | K1Nb1O3 | 12.877 | 12 | −65.57891 | 0.092 | 0.0191 |
| VASP | r2scan+rvv10 | 600 | K1Nb1O3 | 12.877 | 58 | −65.58123 | 0.087 | 0.0522 |
| VASP | r2scan+rvv10 (spin) | 500 | Rb4Nb4O12 | 17.408 | 10 | −291.61429 |  | 0.1129 |
| VASP | r2scan+rvv10 | 600 | Rb4Nb4O12 | 17.088 | 7 | −291.67916 | 0.040 | 0.0196 |
| VASP | r2scan+rvv10 | 600 | Rb4Nb4O12 | 17.088 | 37 | −291.67972 | 0.059 | 0.0200 |
| VASP | r2scan+rvv10 (spin) | 500 | Nb8Tl8O24 | 15.307 | 6 | −861.12168 |  | 0.1408 |
| VASP | r2scan+rvv10 | 600 | Nb8Tl8O24 | 15.072 | 4 | −861.30173 | 0.031 | 0.0237 |
| VASP | r2scan+rvv10 | 600 | Nb8Tl8O24 | 15.072 | 14 | −861.29224 | 0.071 | 0.0232 |
| VASP | r2scan+rvv10 (spin) | 500 | Li2O1 | 7.961 | 16 | −19.90133 |  | 0.0000 |
| VASP | r2scan+rvv10 | 600 | Li2O1 | 7.968 | 10 | −19.90801 | 0.002 | 0.0000 |
| VASP | r2scan+rvv10 | 600 | Li2O1 | 7.968 | 35 | −19.90823 | 0.003 | 0.0000 |
| VASP | r2scan+rvv10 (spin) | 500 | Li26Tl6 | 18.381 | 3 | −428.03733 |  | 0.1076 |
| VASP | r2scan+rvv10 | 600 | Li26Tl6 | 18.016 | 3 | −428.42109 | 0.024 | 0.0071 |
| VASP | r2scan+rvv10 | 600 | Li26Tl6 | 18.016 | 10 | −428.09430 | −0.121 | 0.0305 |
| VASP | r2scan+rvv10 (spin) | 500 | K1 | 78.046 | 8 | −8.09404 |  | 0.0000 |
| VASP | r2scan+rvv10 (spin) | 600 | K1 | 74.978 | 16 | −8.14688 | 0.006 | 0.0000 |
| VASP | r2scan+rvv10 (spin) | 600 | K1 | 75.106 | 16 | −8.14689 | 0.002 | 0.0000 |
| VASP | r2scan+rvv10 | 600 | K1 | 74.978 | 56 | −8.15328 | −0.002 | 0.0000 |
| VASP | r2scan+rvv10 (spin) | 500 | Nb1 | 18.258 | 20 | −25.89155 |  | 0.0000 |
| VASP | r2scan+rvv10 (spin) | 600 | Nb1 | 17.952 | 47 | −25.90174 | −0.086 | 0.0000 |
| VASP | r2scan+rvv10 (spin) | 600 | Nb1 | 17.952 | 47 | −25.90174 | −0.083 | 0.0000 |
| VASP | r2scan+rvv10 (spin) | 500 | Nb1 | 17.952 | 84 | −25.91662 |  | 0.0000 |
| VASP | r2scan+rvv10 | 500 | Nb1 | 17.952 | 84 | −25.91662 |  | 0.0000 |
| VASP | r2scan+rvv10 | 600 | Nb1 | 17.952 | 220 | −25.92789 | −0.417 | 0.0000 |
| VASP | r2scan+rvv10 (spin) | 500 | Rb1 | 95.681 | 12 | −15.84142 |  | 0.0000 |
| VASP | r2scan+rvv10 | 600 | Rb1 | 92.631 | 27 | −15.85300 | 0.000 | 0.0000 |
| VASP | r2scan+rvv10 | 600 | Rb1 | 92.631 | 126 | −15.86343 | −0.000 | 0.0000 |
| VASP | r2scan+rvv10 (spin) | 500 | Li3Tl1 | 18.099 | 8 | −65.79491 |  | 0.0000 |
| VASP | r2scan+rvv10 (spin) | 600 | Li3Tl1 | 18.146 | 10 | −65.77781 | −0.000 | 0.0000 |
| VASP | r2scan+rvv10 (spin) | 600 | Li3Tl1 | 18.147 | 10 | −65.77781 | −0.007 | 0.0000 |
| VASP | r2scan+rvv10 | 600 | Li3Tl1 | 18.146 | 72 | −65.81104 | −0.150 | 0.0000 |
